# A search for the first reaction for F1-1: KRb4Mg9Au4H27

Its self-consistent runs, the preliminary ones and those for corrections included. Energies and band edges depend on the cutoff and k-points, and different programs and functionals share no zero
| Program | Functional | Cutoff (eV) | Cell | Å³/atom | k-points | Energy (eV) | Pressure (GPa) | Largest force (eV/Å) |
| --- | --- | --- | --- | --- | --- | --- | --- | --- |
| VASP | r2scan+rvv10 (spin) | 500 | H2 | 11.780 | 30 | −6.81535 |  | 0.0908 |
| VASP | r2scan+rvv10 | 600 | H2 | 12.342 | 18 | −6.82594 | −0.005 | 0.0026 |
| VASP | r2scan+rvv10 | 600 | H2 | 92.853 | 18 | −6.81724 | 0.263 | 0.1970 |
| VASP | r2scan+rvv10 | 600 | H2 | 9.977 | 6 | −6.82717 | 0.030 | 0.0176 |
| VASP | r2scan+rvv10 | 600 | H2 | 13.197 | 22 | −6.82567 | −0.000 | 0.0004 |
| VASP | r2scan+rvv10 | 600 | H2 | 12.290 | 18 | −6.82590 | 0.002 | 0.0013 |
| VASP | r2scan+rvv10 | 600 | H2 | 12.290 | 75 | −6.82583 | −0.182 | 0.0012 |
| VASP | r2scan+rvv10 (spin) | 500 | Mg1Au1 | 17.612 | 14 | −54.60433 |  | 0.0000 |
| VASP | r2scan+rvv10 (spin) | 600 | Mg1Au1 | 17.209 | 28 | −54.67488 | 0.118 | 0.0000 |
| VASP | r2scan+rvv10 (spin) | 500 | Mg1Au1 | 17.209 | 55 | −54.64810 |  | 0.0000 |
| VASP | r2scan+rvv10 | 500 | Mg1Au1 | 17.209 | 55 | −54.64810 |  | 0.0000 |
| VASP | r2scan+rvv10 | 600 | Mg1Au1 | 17.209 | 140 | −54.65302 | −0.029 | 0.0000 |
| VASP | r2scan+rvv10 (spin) | 500 | K1Mg1H3 | 12.686 | 10 | −24.31596 |  | 0.0000 |
| VASP | r2scan+rvv10 | 600 | K1Mg1H3 | 12.540 | 8 | −24.32806 | −0.004 | 0.0000 |
| VASP | r2scan+rvv10 | 600 | K1Mg1H3 | 12.540 | 28 | −24.33015 | −0.107 | 0.0000 |
| VASP | r2scan+rvv10 (spin) | 500 | Rb6Mg6H18 | 14.279 | 6 | −191.49130 |  | 0.0812 |
| VASP | r2scan+rvv10 | 600 | Rb6Mg6H18 | 14.048 | 6 | −191.57489 | −0.003 | 0.0031 |
| VASP | r2scan+rvv10 | 600 | Rb6Mg6H18 | 14.048 | 10 | −191.57690 | −0.068 | 0.0026 |
| VASP | r2scan+rvv10 | 600 | O1H2 | 650.000 | 1 | −15.06425 | −0.002 | 0.0013 |
| VASP | r2scan+rvv10 | 600 | O1H2 | 650.000 | 1 | −15.06427 | −0.002 | 0.0012 |
| VASP | r2scan+rvv10 (spin) | 500 | H24O12 | 7.553 | 6 | −189.25167 |  | 0.1471 |
| VASP | r2scan+rvv10 | 600 | H24O12 | 7.623 | 6 | −189.36404 | 0.038 | 0.0118 |
| VASP | r2scan+rvv10 | 600 | H24O12 | 7.623 | 16 | −189.36405 | −0.232 | 0.0119 |
| VASP | r2scan+rvv10 (spin) | 500 | H24O12 | 7.799 | 6 | −189.14530 |  | 0.1302 |
| VASP | r2scan+rvv10 | 600 | H24O12 | 7.701 | 6 | −189.29033 | 0.054 | 0.0072 |
| VASP | r2scan+rvv10 | 600 | H24O12 | 7.701 | 18 | −189.29000 | −0.189 | 0.0077 |
| VASP | r2scan+rvv10 (spin) | 500 | H8O4 | 6.227 | 12 | −63.04217 |  | 0.1829 |
| VASP | r2scan+rvv10 | 600 | H8O4 | 6.064 | 12 | −63.09340 | 0.126 | 0.0226 |
| VASP | r2scan+rvv10 | 600 | H8O4 | 6.064 | 40 | −63.09294 | −0.169 | 0.0225 |
| VASP | r2scan+rvv10 (spin) | 500 | Mg1O1 | 9.263 | 16 | −15.89598 |  | 0.0000 |
| VASP | r2scan+rvv10 | 600 | Mg1O1 | 9.173 | 16 | −15.89379 | 0.041 | 0.0000 |
| VASP | r2scan+rvv10 | 600 | Mg1O1 | 9.173 | 47 | −15.89402 | 0.042 | 0.0000 |
| VASP | r2scan+rvv10 (spin) | 500 | Au2H6Rb2 | 15.483 | 6 | −153.40250 |  | 0.0421 |
| VASP | r2scan+rvv10 | 600 | Au2H6Rb2 | 15.534 | 6 | −153.42998 | −0.019 | 0.0044 |
| VASP | r2scan+rvv10 | 600 | Au2H6Rb2 | 15.534 | 18 | −153.42790 | −0.059 | 0.0030 |
| VASP | r2scan+rvv10 (spin) | 500 | Mg2Au3 | 17.647 | 12 | −158.83455 |  | 0.0941 |
| VASP | r2scan+rvv10 | 600 | Mg2Au3 | 17.194 | 18 | −158.94486 | −0.012 | 0.0041 |
| VASP | r2scan+rvv10 (spin) | 500 | Mg2Au3 | 17.194 | 48 | −158.93545 |  | 0.0472 |
| VASP | r2scan+rvv10 | 500 | Mg2Au3 | 17.194 | 48 | −158.93545 |  | 0.0472 |
| VASP | r2scan+rvv10 | 600 | Mg2Au3 | 17.194 | 65 | −158.93924 | 0.169 | 0.0684 |
| VASP | r2scan+rvv10 (spin) | 500 | Rb2Au2H4 | 18.648 | 9 | −146.55011 |  | 0.0004 |
| VASP | r2scan+rvv10 | 600 | Rb2Au2H4 | 18.612 | 6 | −146.59850 | −0.007 | 0.0003 |
| VASP | r2scan+rvv10 | 600 | Rb2Au2H4 | 18.612 | 18 | −146.59866 | −0.046 | 0.0008 |
